# A search for the first reaction for F1-1: Mg2SbP3O12

Its self-consistent runs, the preliminary ones and those for corrections included. Energies and band edges depend on the cutoff and k-points, and different programs and functionals share no zero
| Program | Functional | Cutoff (eV) | Cell | Å³/atom | k-points | Energy (eV) | Pressure (GPa) | Largest force (eV/Å) |
| --- | --- | --- | --- | --- | --- | --- | --- | --- |
| VASP | r2scan+rvv10 (spin) | 500 | Mg8P8O28 | 10.971 | 6 | −388.60160 |  | 0.1487 |
| VASP | r2scan+rvv10 | 600 | Mg8P8O28 | 10.720 | 4 | −388.78906 | 0.082 | 0.0201 |
| VASP | r2scan+rvv10 | 600 | Mg8P8O28 | 10.720 | 20 | −388.79124 | 0.060 | 0.0216 |
| VASP | r2scan+rvv10 (spin) | 500 | Sb2P2O10 | 12.502 | 12 | −153.68007 |  | 0.0448 |
| VASP | r2scan+rvv10 | 600 | Sb2P2O10 | 12.291 | 10 | −153.72319 | 0.168 | 0.0163 |
| VASP | r2scan+rvv10 | 600 | Sb2P2O10 | 12.291 | 44 | −153.72470 | 0.151 | 0.0181 |
| VASP | r2scan+rvv10 | 600 | O1H2 | 650.000 | 1 | −15.06425 | −0.002 | 0.0013 |
| VASP | r2scan+rvv10 | 600 | O1H2 | 650.000 | 1 | −15.06427 | −0.002 | 0.0012 |
| VASP | r2scan+rvv10 (spin) | 500 | H24O12 | 7.553 | 6 | −189.25167 |  | 0.1471 |
| VASP | r2scan+rvv10 | 600 | H24O12 | 7.623 | 6 | −189.36414 | 0.038 | 0.0126 |
| VASP | r2scan+rvv10 | 600 | H24O12 | 7.623 | 16 | −189.36346 | −0.243 | 0.0133 |
| VASP | r2scan+rvv10 (spin) | 500 | H24O12 | 7.799 | 6 | −189.14530 |  | 0.1302 |
| VASP | r2scan+rvv10 | 600 | H24O12 | 7.701 | 6 | −189.29031 | 0.011 | 0.0062 |
| VASP | r2scan+rvv10 | 600 | H24O12 | 7.701 | 18 | −189.29003 | −0.193 | 0.0065 |
| VASP | r2scan+rvv10 (spin) | 500 | H8O4 | 6.227 | 12 | −63.04217 |  | 0.1829 |
| VASP | r2scan+rvv10 | 600 | H8O4 | 6.064 | 12 | −63.09340 | 0.126 | 0.0226 |
| VASP | r2scan+rvv10 | 600 | H8O4 | 6.064 | 40 | −63.09294 | −0.169 | 0.0225 |
| VASP | r2scan+rvv10 (spin) | 500 | Mg2Sb4O12 | 11.262 | 9 | −214.78858 |  | 0.0418 |
| VASP | r2scan+rvv10 | 600 | Mg2Sb4O12 | 11.149 | 6 | −214.80941 | −0.001 | 0.0059 |
| VASP | r2scan+rvv10 | 600 | Mg2Sb4O12 | 11.149 | 18 | −214.81546 | 0.044 | 0.0054 |
| VASP | r2scan+rvv10 (spin) | 500 | Mg2H4P4O14 | 10.122 | 9 | −192.39278 |  | 0.1598 |
| VASP | r2scan+rvv10 | 600 | Mg2H4P4O14 | 9.871 | 8 | −192.46636 | 0.053 | 0.0126 |
| VASP | r2scan+rvv10 | 600 | Mg2H4P4O14 | 9.871 | 32 | −192.46671 | −0.016 | 0.0137 |
| VASP | r2scan+rvv10 (spin) | 500 | Mg8H16P8O36 | 9.731 | 6 | −515.72448 |  | 0.3327 |
| VASP | r2scan+rvv10 | 600 | Mg8H16P8O36 | 9.246 | 4 | −516.29407 | 0.031 | 0.0234 |
| VASP | r2scan+rvv10 | 600 | Mg8H16P8O36 | 9.246 | 17 | −516.29456 | −0.041 | 0.0232 |
| VASP | r2scan+rvv10 (spin) | 500 | Mg7H4P6O24 | 10.223 | 7 | −340.17872 |  | 0.1664 |
| VASP | r2scan+rvv10 | 600 | Mg7H4P6O24 | 9.996 | 7 | −340.32910 | 0.027 | 0.0054 |
| VASP | r2scan+rvv10 | 600 | Mg7H4P6O24 | 9.996 | 31 | −340.32916 | 0.004 | 0.0056 |
